# More states and competing phases in DFT: Ta3Al5Te12N2

DFT here is VASP in r²SCAN+rVV10.

Al2Te3, as DFT relaxed it:
Cc; a 12.703, b 7.299, c 8.006, α 90.0, β 120.5, γ 90.0
Al 4a 0.582 0.595 0.504
Al 4a 0.743 0.066 0.495
Te 4a 0.719 0.582 0.889
Te 4a 0.880 0.103 0.881
Te 4a 0.534 0.085 0.857
Al has 4 Te at 2.55–2.68 Å.

The relaxation of Al2Te3 on the coarser k-mesh, printed by the script:
step   energy/eV  volume/Å³  force/(eV/Å)  pressure/GPa  cycles
   1  -183.30167    327.385        0.0438        -0.715      11
   2  -183.31506    320.879        0.0624         -0.25      10
   3  -183.31752    319.577        0.0196         0.073       9
   4  -183.31807    319.791        0.0048          0.02       9

VASP's OSZICAR for Al2Te3, on the final 4×4×4 k-mesh:
       N       E                     dE             d eps       ncg     rms          rms(c)
DAV:   1    -0.183397048567E+03   -0.18340E+03   -0.21679E+00  2016   0.663E+00    0.425E+00
DAV:   2    -0.183332919755E+03    0.64129E-01   -0.20797E-01  2160   0.213E+00    0.266E+00
DAV:   3    -0.183321951692E+03    0.10968E-01   -0.94828E-02  2280   0.120E+00    0.163E+00
DAV:   4    -0.183325741192E+03   -0.37895E-02   -0.25548E-02  2472   0.536E-01    0.675E-01
DAV:   5    -0.183325260639E+03    0.48055E-03   -0.10617E-03  2320   0.153E-01    0.338E-01
DAV:   6    -0.183325081457E+03    0.17918E-03   -0.11193E-03  2272   0.117E-01    0.994E-02
DAV:   7    -0.183325128278E+03   -0.46821E-04   -0.27200E-04  2448   0.548E-02    0.143E-01
DAV:   8    -0.183325119563E+03    0.87145E-05   -0.19390E-05  2240   0.212E-02    0.605E-02
DAV:   9    -0.183325110876E+03    0.86877E-05   -0.39135E-05  2232   0.221E-02    0.350E-02
DAV:  10    -0.183325110006E+03    0.86943E-06   -0.80598E-06  2048   0.122E-02
   1 F= -.18332511E+03 E0= -.18332511E+03  d E =-.118253E-12

TaTe2, as DFT relaxed it:
C2/m; a 14.897, b 3.668, c 9.488, α 90.0, β 111.5, γ 90.0
Ta 2a 0.000 0.000 0.000
Ta 4i 0.639 0.000 0.290
Te 4i 0.648 0.000 0.014
Te 4i 0.795 0.500 0.380
Te 4i 0.994 0.000 0.694
Ta has 6 Te at 2.67–2.91 Å.

The relaxation of TaTe2 on the coarser k-mesh, printed by the script:
step   energy/eV  volume/Å³  force/(eV/Å)  pressure/GPa  cycles
   1  -307.30289    256.304        0.1056        -1.785      11
   2    -307.338    251.174        0.0893        -1.564      12
   3  -307.38929    237.726        0.0807         0.531      13
   4  -307.39817    241.882        0.0255         0.007      12
   5  -307.39871    241.368        0.0093        -0.012      11
   6  -307.37772    241.368        0.1025        -0.023       9
   7   -307.3657     236.55        0.1025         0.676      12
   8  -307.38205    240.938        0.0286         0.044      14
   9  -307.38222    241.118         0.007         0.011      13

VASP's OSZICAR for TaTe2, on the final 9×5×4 k-mesh:
       N       E                     dE             d eps       ncg     rms          rms(c)
DAV:   1    -0.307491858407E+03   -0.30749E+03   -0.35210E+00 10280   0.119E+01    0.582E+01
DAV:   2    -0.307454414525E+03    0.37444E-01   -0.81229E-01 12244   0.355E+00    0.372E+01
DAV:   3    -0.308336344379E+03   -0.88193E+00   -0.36558E+00 12636   0.669E+00    0.609E+00
DAV:   4    -0.307291582227E+03    0.10448E+01   -0.17962E+00 12528   0.496E+00    0.871E-01
DAV:   5    -0.307391059410E+03   -0.99477E-01   -0.19719E-01 10648   0.158E+00    0.743E-01
DAV:   6    -0.307391094281E+03   -0.34870E-04   -0.12646E-02 12040   0.361E-01    0.549E-01
DAV:   7    -0.307390935519E+03    0.15876E-03   -0.99909E-04 11016   0.134E-01    0.317E-01
DAV:   8    -0.307390838419E+03    0.97099E-04   -0.44389E-04 11716   0.871E-02    0.172E-01
DAV:   9    -0.307390851748E+03   -0.13328E-04   -0.14480E-04 11852   0.476E-02    0.689E-02
DAV:  10    -0.307390843637E+03    0.81107E-05   -0.27325E-05 10264   0.209E-02    0.508E-02
DAV:  11    -0.307390844277E+03   -0.63933E-06   -0.41297E-06  5812   0.806E-03
   1 F= -.30739084E+03 E0= -.30738222E+03  d E =-.172386E-01

Al7Te10, as DFT relaxed it:
R32; a 14.512, b 14.512, c 18.020, α 90.0, β 90.0, γ 120.0
Al 18f 0.449 0.860 0.437
Al 18f 0.081 0.742 0.085
Al 6c 0.333 0.667 0.238
Te 18f 0.699 0.898 0.227
Te 18f 0.391 0.858 0.296
Te 9e 0.918 0.252 0.167
Te 9d 0.175 0.175 0.000
Te 6c 0.333 0.667 0.496
Al has 3 or 4 Te at 2.56–2.68 Å.

The relaxation of Al7Te10 on the coarser k-mesh, printed by the script:
step   energy/eV  volume/Å³  force/(eV/Å)  pressure/GPa  cycles
   1  -615.77751   1133.144        0.1066         -0.49      12
   2  -615.83781   1110.631        0.1126        -0.081       9
   3  -615.86624   1097.064        0.0926         0.061      10
   4  -615.87064   1095.464         0.024         0.033       9

VASP's OSZICAR for Al7Te10, on the final 3×3×3 k-mesh:
       N       E                     dE             d eps       ncg     rms          rms(c)
DAV:   1    -0.615948261676E+03   -0.61595E+03   -0.68274E+00  1528   0.697E+00    0.810E+00
DAV:   2    -0.615878221118E+03    0.70041E-01   -0.46832E-01  1552   0.193E+00    0.487E+00
DAV:   3    -0.615871076567E+03    0.71446E-02   -0.22313E-01  1752   0.108E+00    0.239E+00
DAV:   4    -0.615878198499E+03   -0.71219E-02   -0.53423E-02  1776   0.457E-01    0.998E-01
DAV:   5    -0.615874967862E+03    0.32306E-02   -0.42430E-03  1656   0.194E-01    0.829E-01
DAV:   6    -0.615875061428E+03   -0.93566E-04   -0.63516E-03  1672   0.143E-01    0.182E-01
DAV:   7    -0.615874979294E+03    0.82134E-04   -0.57513E-04  1592   0.602E-02    0.158E-01
DAV:   8    -0.615875060826E+03   -0.81532E-04   -0.10731E-04  1760   0.200E-02    0.127E-01
DAV:   9    -0.615874987106E+03    0.73720E-04   -0.70742E-05  1480   0.199E-02    0.675E-02
DAV:  10    -0.615875006822E+03   -0.19716E-04   -0.20757E-05   992   0.866E-03    0.442E-02
DAV:  11    -0.615875019113E+03   -0.12291E-04   -0.34798E-06   864   0.521E-03    0.123E-02
DAV:  12    -0.615875019315E+03   -0.20252E-06   -0.18133E-06   864   0.269E-03
   1 F= -.61587502E+03 E0= -.61587502E+03  d E =-.475550E-15
